# A swap for F1-1: K2Na2Ca10Ag3HgCl28

Its self-consistent runs, the preliminary ones and those for corrections included. Energies and band edges depend on the cutoff and k-points, and different programs and functionals share no zero. A gap that is reported also takes in k-points off these meshes
| Program | Functional | Cutoff (eV) | Cell | Å³/atom | k-points | Energy (eV) | Band edges on its mesh (eV) | Pressure (GPa) | Largest force (eV/Å) |
| --- | --- | --- | --- | --- | --- | --- | --- | --- | --- |
| Our DFT code | r2scan+rvv10 (spin) | 500 | K2Na2Ag3Ca10Hg1Cl28 | 25.481 | 7 | −91324.11819 | 4.4834 5.0440 | 0.059 | 0.0333 |
| Our DFT code | r2scan+rvv10 (spin) | 500 | K2Na2Ag3Ca10Hg1Cl28 | 25.523 | 13 | −91324.11971 | 4.4959 5.0227 | 0.000 | 0.0012 |
| Our DFT code | r2scan+rvv10 (spin) | 500 | K2Na2Ag3Ca10Hg1Cl28 | 25.523 | 28 | −91324.11973 | 4.4959 5.0227 | 0.000 | 0.0012 |
| Our DFT code | r2scan+rvv10 (spin) | 500 | K2Na2Ag3Ca10Hg1Cl28 | 25.523 | 23 | −91324.11973 | 4.4840 5.0227 | 0.000 | 0.0012 |
| Our DFT code | r2scan+rvv10 (spin) | 500 | K4Na4Ag6Ca20Hg2Cl56 | 25.523 | 6 | −182648.64175 | 4.5710 6.3500 | 0.026 | 0.0196 |
| Our DFT code | r2scan+rvv10 (spin) | 500 | K4Na4Ag6Ca20Hg2Cl56 | 25.523 | 6 | −182648.60309 | 4.5782 6.1912 | 0.002 | 0.0237 |
| Our DFT code | r2scan+rvv10 (spin) | 500 | Hg2K4Na4Ag6Ca20Cl56 | 25.523 | 6 | −182648.45007 | 4.4172 5.3399 | 0.175 | 0.0142 |
| Our DFT code | r2scan+rvv10 (spin) | 500 | Hg2K4Na4Ag6Ca20Cl56 | 25.523 | 6 | −182648.45006 | 4.4171 5.3398 | 0.175 | 0.0143 |
| Our DFT code | r2scan+rvv10 (spin) | 500 | K2Na2Ag3Ca10Hg1Cl28 | 25.523 | 28 | −91324.11973 | 4.4933 5.0227 | 0.000 | 0.0012 |
| Our DFT code | r2scan+rvv10 (spin) | 500 | K2Na2Ag3Ca10Hg1Cl28 | 25.523 | 23 | −91324.11973 | 4.4840 5.0227 |  |  |
| Our DFT code | r2scan+rvv10 (spin) | 500 | K2Na2Ag3Ca10Hg1Cl28 | 25.523 | 10 | −91324.11967 | 4.4958 5.0227 | 0.000 | 0.0012 |
| Our DFT code | r2scan+rvv10 | 500 | K4Na4Ag6Ca20Hg2Cl56 | 25.523 | 14 | −182648.64179 | 4.5688 6.3491 | 0.026 | 0.0196 |
| Our DFT code | r2scan+rvv10 | 500 | K4Na4Ag6Ca20Hg2Cl56 | 25.523 | 14 | −182648.60316 | 4.5775 6.1912 | 0.002 | 0.0237 |
| Our DFT code | r2scan+rvv10 (spin) | 500 | K4Na4Ag6Ca20Hg2Cl56 | 25.523 | 6 | −182648.33591 | 4.5560 5.4369 | 0.062 | 0.0098 |
| Our DFT code | r2scan+rvv10 (spin) | 500 | K4Na4Ag6Ca20Hg2Cl56 | 25.523 | 6 | −182648.33591 | 4.5563 5.4371 | 0.062 | 0.0065 |
| Our DFT code | r2scan+rvv10 | 500 | K4Na4Ag6Ca20Hg2Cl56 | 25.523 | 14 | −182648.33598 | 4.5563 5.4369 | 0.062 | 0.0098 |
